# Phonons of CeO2 in DFT: CeCr2AgO8

Calculated with VASP (r²SCAN+rVV10) and phonopy.

## The displacements

| Run | Atom | Displacement (Å) | Energy above the undisplaced cell (meV) | Restoring force over displacement (eV/Å²) | Electronic steps |
| --- | --- | --- | --- | --- | --- |
| 1 | O 1 | −0.0107 −0.0160 −0.0053 | 1.92 | 8.920 | 16 |
| 2 | Ce 41 | −0.0107 −0.0160 −0.0053 | 3.33 | 15.925 | 23 |
| 3 | O 1 | 0.0107 0.0160 0.0053 | 1.90 | 8.717 | 16 |
| 4 | Ce 41 | 0.0107 0.0160 0.0053 | 3.32 | 15.976 | 19 |

## The run that the report quotes

```
DAV:  13    -0.106901769588E+04   -0.10477E-03   -0.25169E-03  7976   0.111E-01    0.662E-01
DAV:  14    -0.106901773991E+04   -0.44028E-04   -0.34275E-04 10792   0.496E-02    0.663E-01
DAV:  15    -0.106901775184E+04   -0.11933E-04   -0.29627E-05  9856   0.199E-02    0.604E-01
DAV:  16    -0.106901768727E+04    0.64572E-04   -0.31710E-05  8744   0.167E-02    0.498E-01
DAV:  17    -0.106901759008E+04    0.97186E-04   -0.40521E-04  8728   0.546E-02    0.932E-01
DAV:  18    -0.106901759280E+04   -0.27196E-05   -0.48261E-05  8560   0.186E-02    0.961E-01
DAV:  19    -0.106901759356E+04   -0.76220E-06   -0.24886E-06  5728   0.595E-03
   1 F= -.10690176E+04 E0= -.10690176E+04  d E =-.591804E-13
```

```
  FREE ENERGIE OF THE ION-ELECTRON SYSTEM (eV)
  ---------------------------------------------------
  free  energy   TOTEN  =     -1069.01759356 eV

  energy  without entropy=    -1069.01759356  energy(sigma->0) =    -1069.01759356
 POSITION                                       TOTAL-FORCE (eV/Angst)
 -----------------------------------------------------------------------------------
     -9.49755      1.35679      1.35679         0.011267      0.020075      0.001752
     -4.07038     -4.07038      1.35679        -0.006574     -0.008369     -0.001289
     -4.07038     -1.35679      4.07038        -0.001975      0.001596      0.009535
     -9.49755     -6.78397      4.07038         0.001137     -0.011108      0.003113
     -9.49755     -4.07038      6.78397        -0.013683     -0.000072     -0.001871
     -4.07038      1.35679      1.35679         0.001536      0.002060     -0.001169
     -6.78396      1.35679      4.07038        -0.002386     -0.004878     -0.001489
    -12.21114     -4.07038      4.07038        -0.002165     -0.002764      0.002878
    -12.21114     -1.35679      6.78396        -0.009266      0.003188      0.004928
     -6.78396      4.07038      1.35679        -0.005127     -0.018624     -0.005770
     -6.78397      6.78396      4.07038         0.011177      0.021341      0.016244
     -6.78396     -6.78396      1.35679         0.005035      0.004050     -0.004308
     -9.49755     -4.07038      1.35679         0.003499     -0.002860     -0.000234
     -9.49755     -1.35679      4.07038         0.002503      0.008325     -0.002274
     -9.49755      1.35679      6.78397         0.003574     -0.003539     -0.003948
     -6.78396     -4.07038      4.07038        -0.001248      0.000248     -0.013034
     -6.78396     -1.35679      6.78396         0.019239      0.029035      0.009356
     -6.78396     -4.07038     -1.35679         0.005055     -0.007219      0.000541
     -9.49755      4.07038      9.49755         0.022422      0.024698      0.006508
     -6.78397     -1.35679      1.35679        -0.002898      0.005021      0.002323
     -6.78396      4.07038      4.07038         0.000078     -0.011309      0.003043
    -12.21114     -1.35679      4.07038        -0.001544      0.001731      0.009784
    -12.21114      1.35679      6.78397        -0.007241     -0.008239     -0.001206
     -6.78396     -4.07038      6.78396         0.007201      0.016344     -0.001545
     -6.78397     -6.78397     -1.35679         0.022429      0.025766      0.006422
     -6.78396     -4.07038      1.35679         0.002978     -0.003837     -0.003926
     -9.49755     -4.07038      4.07038        -0.001469     -0.005118     -0.001451
     -9.49755     -1.35679      6.78396        -0.002836      0.004465      0.002577
     -4.07038      4.07038      1.35679         0.005340     -0.007144      0.000397
     -9.49755     -1.35679      1.35679         0.019916      0.029420      0.009309
     -9.49755      1.35679      4.07038        -0.000732      0.000339     -0.013284
     -9.49755      4.07038      6.78397         0.004925      0.003065     -0.005020
     -6.78396     -1.35679      4.07038         0.001645      0.008002     -0.002517
     -6.78397      1.35679      6.78397         0.002589     -0.002586     -0.000148
    -12.21114     -4.07038      6.78397         0.001975      0.001816     -0.000112
     -9.49755     -9.49755      4.07038         0.012848      0.023440      0.015900
     -4.07038     -4.07038     -1.35679        -0.004603     -0.019122     -0.005685
     -4.07038     -1.35679      1.35679        -0.009635      0.002766      0.003937
     -6.78396      1.35679      1.35679        -0.014387     -0.000532     -0.002305
     -4.07038      1.35679      4.07038        -0.001900     -0.001902      0.003458
     -5.41648     -8.12472     -2.70824        -0.170616     -0.255994     -0.086333
     -5.42717     -5.42717      0.00000        -0.018890      0.042415      0.043434
     -5.42717     -2.71359      2.71359        -0.000616     -0.004764      0.000674
     -5.42717     -0.00000      5.42717        -0.022571      0.014099     -0.022866
    -10.85434     -5.42717      5.42717         0.001014      0.013846      0.002764
     -5.42717      0.00000      0.00000         0.013273     -0.009675     -0.002378
     -8.14076      0.00000      2.71359         0.030200     -0.032636      0.030423
     -8.14076      2.71359      5.42717        -0.000073      0.008491      0.002899
    -13.56793     -2.71359      5.42717         0.006621     -0.033770     -0.014013
    -13.56793      0.00000      8.14076         0.056679      0.054953     -0.005451
     -2.71359     -2.71359      0.00000         0.052642      0.054009     -0.007612
     -2.71359      0.00000      2.71359         0.006584     -0.028841     -0.019685
     -5.42717      2.71359      2.71359         0.000581      0.014008     -0.001353
    -10.85434     -2.71359      2.71359        -0.016987      0.013089     -0.025268
    -10.85434     -0.00000      5.42717         0.004459     -0.001115      0.005752
     -8.14076     -5.42717      2.71359         0.004155      0.011995      0.004224
     -8.14076     -2.71359      5.42717         0.029456     -0.032653      0.032462
     -8.14076      0.00000      8.14076        -0.019087      0.007056     -0.009659
    -10.85434      2.71359      8.14076        -0.018619      0.040585      0.040959
     -8.14076     -2.71359      0.00000        -0.016902      0.007335     -0.008393
 -----------------------------------------------------------------------------------
    total drift:                                0.000242      0.000054      0.000154
```

## Frequencies at the wave vectors that the supercell holds, in THz

(−0.200, −0.300, 0.100): 3.31 3.39 6.21 7.25 8.56 8.98 12.90 13.51 16.86

(0.100, 0.150, 0.450): 3.41 3.79 5.82 8.13 10.21 10.66 11.68 13.23 16.05

(0.400, −0.400, −0.200): 3.92 5.00 6.33 6.35 7.02 10.17 11.74 13.98 16.88

(−0.000, 0.500, 0.500): 4.03 4.03 5.03 6.80 6.80 7.86 13.40 13.40 17.51

(0.500, −0.250, 0.250): 4.07 5.78 5.94 5.94 6.11 10.94 10.94 14.18 17.02

Further known sources of error: the phonons' missing dipole–dipole term.
